# Phonons of ErCrO3 in DFT: ErCrInO5

Calculated with VASP (r²SCAN+rVV10) and phonopy.

## The displacements

| Run | Atom | Displacement (Å) | Energy above the undisplaced cell (meV) | Restoring force over displacement (eV/Å²) | Electronic steps |
| --- | --- | --- | --- | --- | --- |
| 1 | O 1 | 0.0000 0.0000 −0.0200 | 3.03 | 13.396 | 25 |
| 2 | O 1 | −0.0104 −0.0141 −0.0097 | 3.09 | 13.305 | 25 |
| 3 | O 1 | −0.0104 0.0141 0.0097 | 2.71 | 13.275 | 25 |
| 4 | O 33 | −0.0104 −0.0141 −0.0097 | 3.60 | 17.345 | 25 |
| 5 | O 33 | 0.0000 0.0000 −0.0200 | 2.39 | 13.134 | 25 |
| 6 | Cr 49 | 0.0000 0.0000 −0.0200 | 5.11 | 24.143 | 25 |
| 7 | Cr 49 | −0.0104 −0.0141 −0.0097 | 5.28 | 25.086 | 25 |
| 8 | Cr 49 | −0.0104 0.0141 0.0097 | 4.73 | 22.301 | 25 |
| 9 | Er 65 | −0.0104 −0.0141 −0.0097 | 3.34 | 15.182 | 25 |
| 10 | Er 65 | 0.0000 0.0000 −0.0200 | 3.11 | 14.919 | 25 |
| 11 | O 1 | 0.0000 0.0000 0.0200 | 2.98 | 13.849 | 25 |
| 12 | O 1 | 0.0104 0.0141 0.0097 | 2.89 | 13.769 | 25 |
| 13 | O 1 | 0.0104 −0.0141 −0.0097 | 3.29 | 13.953 | 25 |
| 14 | O 33 | 0.0104 0.0141 0.0097 | 3.83 | 17.073 | 25 |
| 15 | O 33 | 0.0000 0.0000 0.0200 | 3.21 | 13.821 | 25 |
| 16 | Er 65 | 0.0104 0.0141 0.0097 | 3.37 | 15.594 | 26 |
| 17 | Er 65 | 0.0000 0.0000 0.0200 | 2.96 | 14.379 | 25 |
| 18 | Cr 49 | 0.0000 0.0000 0.0200 | 5.11 | 24.145 | 25 |
| 19 | Cr 49 | 0.0104 0.0141 0.0097 | 5.28 | 25.089 | 25 |
| 20 | Cr 49 | 0.0104 −0.0141 −0.0097 | 4.73 | 22.294 | 25 |

## The run that the report quotes

```
DAV:  19    -0.134416403646E+04   -0.20775E-03   -0.15146E-03 25776   0.148E-01    0.469E-02
DAV:  20    -0.134416411693E+04   -0.80476E-04   -0.57151E-04 21464   0.916E-02    0.212E-02
DAV:  21    -0.134416414648E+04   -0.29549E-04   -0.22189E-04 18504   0.507E-02    0.162E-02
DAV:  22    -0.134416414633E+04    0.15118E-06   -0.82566E-05 14248   0.372E-02    0.113E-02
DAV:  23    -0.134416415025E+04   -0.39182E-05   -0.32521E-05 12968   0.216E-02    0.725E-03
DAV:  24    -0.134416415511E+04   -0.48598E-05   -0.13295E-05 12592   0.181E-02    0.449E-03
DAV:  25    -0.134416415733E+04   -0.22169E-05   -0.58126E-06 12416   0.124E-02
   1 F= -.13441642E+04 E0= -.13441642E+04  d E =-.777370E-15  mag=    48.0001
```

```
  FREE ENERGIE OF THE ION-ELECTRON SYSTEM (eV)
  ---------------------------------------------------
  free  energy   TOTEN  =     -1344.16415733 eV

  energy  without entropy=    -1344.16415733  energy(sigma->0) =    -1344.16415733
 POSITION                                       TOTAL-FORCE (eV/Angst)
 -----------------------------------------------------------------------------------
     -6.58490      3.30672     -6.78325         0.016656      0.007820      0.059612
     -6.58490      3.30672     -1.60554        -0.007286      0.009770     -0.006139
     -6.58490     -4.17102    -11.96097        -0.001228      0.010926      0.011559
     -6.58490     -4.17102     -6.78325        -0.008808      0.009847     -0.001304
     -7.18484      4.17102      0.98332        -0.014261     -0.025558      0.088582
     -7.18484      4.17102     -4.19440         0.004124     -0.013359     -0.009578
     -7.18484     -3.30672     -4.19440         0.001077     -0.011094      0.005021
     -7.18484     -3.30672     -9.37211         0.015250     -0.013951     -0.002732
     -9.33884      0.43215     -6.16104        -0.006087     -0.002648      0.001275
     -9.33884      0.43215     -0.98332        -0.010057     -0.014101     -0.005609
     -3.83095      0.43215     -6.16104        -0.007702     -0.006916     -0.005196
     -3.83095      0.43215     -0.98332        -0.004965     -0.014570     -0.004799
     -4.43089     -0.43215     -3.57218         0.008319      0.016635     -0.000637
     -4.43089     -0.43215     -8.74990         0.008121      0.010180     -0.004607
     -9.93879     -0.43215     -3.57218         0.006139      0.011842     -0.003606
     -9.93879     -0.43215     -8.74990         0.004547      0.008677     -0.004822
     -4.43089     -3.30672     -3.57218         0.027227     -0.013949      0.050538
     -4.43089     -3.30672     -8.74990         0.006596     -0.012571     -0.013548
     -4.43089      4.17102      1.60554         0.012612     -0.011413      0.004125
     -4.43089      4.17102     -3.57218         0.005081     -0.012377     -0.008643
     -3.83095     -4.17102    -11.33875        -0.036003     -0.006880      0.091334
     -3.83095     -4.17102     -6.16104        -0.009557      0.008503     -0.017162
     -3.83095      3.30672     -6.16104        -0.012630      0.010601     -0.002593
     -3.83095      3.30672     -0.98332         0.001545      0.007863     -0.010422
     -1.67694     -0.43215     -4.19440         0.007638      0.019099      0.008447
     -1.67694     -0.43215     -9.37211         0.003666      0.007722      0.001496
     -7.18484     -0.43215     -4.19440         0.006001      0.014882      0.001906
     -7.18484     -0.43215     -9.37211         0.008775      0.007206      0.002462
     -6.58490      0.43215     -6.78325        -0.005313     -0.005335      0.006634
     -6.58490      0.43215     -1.60554        -0.005489     -0.011813      0.002721
     -1.07700      0.43215     -6.78325        -0.007509     -0.010246      0.003695
     -1.07700      0.43215     -1.60554        -0.009143     -0.013235      0.002553
     -5.72874      1.86943      0.59185         0.013861     -0.010274     -0.014383
     -5.72874      1.86943     -4.58586         0.001910      0.004526     -0.020235
     -5.72874     -5.60830     -4.58586         0.003648     -0.006287     -0.014931
     -5.72874     -5.60830     -9.76358         0.011350      0.006874     -0.019877
     -2.53310     -1.86943     -1.99700        -0.003950      0.017666      0.044324
     -2.53310     -1.86943     -7.17472        -0.006089      0.000737     -0.023517
     -8.04099     -1.86943     -1.99700        -0.009189     -0.000385     -0.013659
     -8.04099     -1.86943     -7.17472        -0.005368     -0.005229     -0.015295
     -8.48269      1.86943     -8.35843         0.010078      0.016628      0.075890
     -8.48269      1.86943     -3.18071         0.007968      0.000102      0.007573
     -2.97480      1.86943     -8.35843         0.004788     -0.001048      0.017415
     -2.97480      1.86943     -3.18071         0.008645     -0.005972      0.015805
     -5.28704     -1.86943    -10.94729        -0.000161     -0.010464      0.016789
     -5.28704     -1.86943     -5.76957        -0.012166      0.004337      0.011021
     -5.28704      5.60830     -5.76957        -0.010352     -0.006374      0.016375
     -5.28704      5.60830     -0.59185        -0.002692      0.006738      0.011337
     -2.75395     -3.73887    -12.92429         0.006310      0.011846     -0.482899
     -2.75395     -3.73887     -7.76658         0.000452     -0.000592      0.014148
     -2.75395      3.73887      2.58886        -0.000610      0.003467     -0.007097
     -2.75395      3.73887     -2.58886         0.000842     -0.000074      0.008488
     -5.50789     -3.73887     -5.17772         0.012394      0.002300      0.018402
     -5.50789     -3.73887    -10.35543        -0.033144      0.012992      0.018562
     -5.50789      3.73887      0.00000        -0.032998      0.012888      0.018118
     -5.50789      3.73887     -5.17772         0.012651      0.002098      0.018202
      0.00000      0.00000      0.00000         0.002456      0.004499      0.001870
      0.00000      0.00000     -5.17772        -0.001754     -0.008242     -0.000278
     -5.50789      0.00000      0.00000        -0.003972      0.008447      0.001872
     -5.50789      0.00000     -5.17772         0.002428     -0.007026     -0.000293
     -8.26184      0.00000     -7.76658        -0.005632      0.014313     -0.010743
     -8.26184      0.00000     -2.58886         0.000284     -0.001735      0.002145
     -2.75395      0.00000     -7.76658         0.000340     -0.001842      0.002139
     -2.75395      0.00000     -2.58886        -0.005687      0.014481     -0.010364
     -3.14540     -1.86943     -5.07315         0.014062     -0.045322      0.040638
     -3.14540     -1.86943    -10.25087        -0.003097      0.034304      0.036717
     -8.65329     -1.86943     -5.07315        -0.002553     -0.004377      0.002208
     -8.65329     -1.86943    -10.25087        -0.000857      0.004099      0.003583
     -5.11644     -5.60830    -12.83973         0.002020     -0.003920     -0.029606
     -5.11644     -5.60830     -7.66201         0.002459      0.000828      0.010845
     -5.11644      1.86943     -7.66201         0.006889     -0.006795     -0.011818
     -5.11644      1.86943     -2.48429        -0.000582      0.001555      0.009525
     -5.89935      5.60830      2.48429        -0.001114     -0.004512     -0.036227
     -5.89935      5.60830     -2.69342        -0.000368      0.000279      0.004024
     -5.89935     -1.86943     -2.69342         0.004090     -0.007379     -0.018689
     -5.89935     -1.86943     -7.87114        -0.003529      0.000982      0.002717
     -7.87039      1.86943     -5.28228         0.016978     -0.045703      0.035096
     -7.87039      1.86943     -0.10456        -0.000403      0.034142      0.030111
     -2.36250      1.86943     -5.28228         0.000142     -0.003797     -0.003867
     -2.36250      1.86943     -0.10456         0.001887      0.004665     -0.002727
 -----------------------------------------------------------------------------------
    total drift:                               -0.000322      0.000336     -0.001495
```

## Frequencies at the wave vectors that the supercell holds, in THz

(0.500, 0.500, 0.000): 2.56 2.56 2.86 2.86 3.01 3.01 3.21 3.21 3.84 3.84 5.10 5.10 5.89 5.89 6.65 6.65 7.54 7.54 7.58 7.58 7.97 7.97 8.78 8.78 9.10 9.10 10.13 10.13 11.00 11.00 11.67 11.67 12.06 12.06 13.11 13.11 13.47 13.47 13.84 13.84 14.79 14.79 14.85 14.85 15.97 15.97 16.45 16.45 16.76 16.76 16.90 16.90 17.05 17.05 18.11 18.11 20.01 20.01 20.49 20.49

(0.000, 0.500, 0.500): 2.57 2.57 2.57 2.57 3.22 3.22 3.22 3.22 4.22 4.22 4.22 4.22 6.86 6.86 6.86 6.86 7.98 7.98 7.98 7.98 8.63 8.63 8.63 8.63 9.26 9.26 9.26 9.26 11.33 11.33 11.33 11.33 12.11 12.11 12.11 12.11 13.98 13.98 13.98 13.98 14.92 14.92 14.92 14.92 16.72 16.72 16.72 16.72 16.81 16.81 16.81 16.81 17.01 17.01 17.01 17.01 20.89 20.89 20.89 20.89

(0.500, 0.000, 0.500): 2.85 2.85 2.98 2.98 3.29 3.29 3.37 3.37 3.63 3.63 3.95 3.95 6.79 6.79 6.86 6.86 7.88 7.88 8.02 8.02 8.41 8.41 8.65 8.65 9.18 9.18 10.15 10.15 10.73 10.73 10.87 10.87 12.35 12.35 12.46 12.46 13.59 13.59 14.05 14.05 14.79 14.79 14.93 14.93 16.18 16.18 16.33 16.33 16.81 16.81 16.88 16.88 17.19 17.19 17.93 17.93 20.70 20.70 20.88 20.88

Further known sources of error: the electrons' incomplete convergence; the phonons' missing dipole–dipole term.
